# Optical properties: Ti2Si3Se9O, polymorph S2

The nominal charges in Ti2Si3Se9O are Ti +4, Si +4, Se -2 and O -2.

Optical properties of Ti2Si3Se9O in polymorph S2
Structure: S2 (P1), 45 atoms
Method: independent electrons in r²SCAN+rVV10, shifted by 0.40 eV to HSE06's gap
Left out: excitons, local fields (not in the ±; a field response has them), transitions that need a phonon, spin–orbit coupling in the spectrum, bands over 21 eV up
Not converged: absorption just above the edge, and so its onset and a film's efficiency

VASP, diagonal of the static dielectric tensor before the shift (principal values and birefringence use the whole tensor)
     E(ev)        X           Y           Z
    0.000000   11.366515    8.663233    8.244474
mean from a separate sum over the same dipoles, which the values below use: 9.40

VASP, HSE06's levels at the band edges (eV)
 k-point     1 :       0.0000    0.0000    0.0000
  band No.  band energies     occupation
    143       3.1038      2.00000
    144       3.1708      2.00000
    145       3.7919      0.00000
    146       4.1357      0.00000

Direct transitions in r²SCAN+rVV10, with oscillator strengths f along x, y, z
lowest: 0.219 eV at Γ, (Se p 62% and Ti d 37%) → (Ti d 79% and Se p 14%), f = 0.0083, 0.0000, 0.0000
lowest with f ≥ 0.05: 0.537 eV at Γ, (Se p 85% and Ti d 13%) → (Ti d 79% and Se p 14%), f = 0.0512, 0.0000, 0.0000

First and highest prominent peaks of the mean ε₂ below 11 eV
2.26 eV: 7.29, Se p → Ti d 64% and Ti d → Ti d 12%
5.88 eV: 8.48, Se p → Ti d 29% and Se p → Se p 21%

Colour of daylight after 10 µm (CIELAB)
after the shift: L* 0, a* 0, b* 0
with no shift: L* 0, a* 0, b* 0

Values (± is the change between k-meshes, and at least the last digit)
Gap in r²SCAN+rVV10 (eV): 0.22
Gap in HSE06 (eV): 0.62 ± 0.03
Least direct gap after the shift (eV): 0.62 ± 0.03
Gap in HSE06 with r²SCAN's spin–orbit change (eV): 0.62 ± 0.03
Mean electronic permittivity after the shift: 8.41 ± 0.11
Most that the missing bands could add to it, by the sum rule: 0.12
Mean permittivity with no shift: 9.40
Mean index at 2500 nm: 2.930 ± 0.019
Birefringence at 2500 nm without local fields: 0.515 ± 0.063
Energy at which absorption first reaches 1 per µm (eV): 1.12 ± 0.03
Absorption 0.5 eV above the least direct gap (1/µm): 1.0 ± 0.1
Exciton's radius in the hydrogen model (Å): 7.9 (under the model's least radius, 8; binding: no value)
Ideal solar efficiency of a 500 nm film (%): 13.8 ± 0.7
Solar limit of a perfect absorber with the same gap (%): 19.9 ± 1.2

Wall time and hardware
Rough PBE steps, only to start the orbitals (for the spectrum), in VASP at 600 eV, 45 atoms of S2 (P1), 8 k-points, 188 bands: 369 s on 16 CPU cores (AMD EPYC)
r²SCAN+rVV10, self-consistent (for the spectrum), in VASP at 600 eV, 45 atoms of S2 (P1), 8 k-points, 188 bands: 706 s on 16 CPU cores (AMD EPYC)
r²SCAN+rVV10, dielectric function at the held density (for the spectrum), in VASP at 600 eV, 45 atoms of S2 (P1), 4 k-points, 448 bands: 349 s on 16 CPU cores (AMD EPYC)
r²SCAN+rVV10, dielectric function at the held density (for the spectrum), in VASP at 600 eV, 45 atoms of S2 (P1), 18 k-points, 448 bands: 1610 s on 16 CPU cores (AMD EPYC)
r²SCAN+rVV10, dipoles at single k-points at the held density (for the spectrum), in VASP at 600 eV, 45 atoms of S2 (P1), 2 k-points, 208 bands: 268 s on 16 CPU cores (AMD EPYC)
Rough PBE steps, only to start the orbitals (for HSE06's gap), in VASP at 500 eV, 45 atoms of S2 (P1), 6 k-points, 185 bands: 83 s on 16 CPU cores (AMD EPYC)
r²SCAN, self-consistent (for HSE06's gap), in VASP at 500 eV, 45 atoms of S2 (P1), 6 k-points, 185 bands: 127 s on 16 CPU cores (AMD EPYC)
r²SCAN, continued with the band edges' points (for HSE06's gap), in VASP at 500 eV, 45 atoms of S2 (P1), 6 k-points, 186 bands: 89 s on 16 CPU cores (AMD EPYC)
HSE06, self-consistent from converged r²SCAN orbitals (for HSE06's gap), in VASP at 500 eV, 45 atoms of S2 (P1), 6 k-points, 184 bands: 2546 s on 16 CPU cores (AMD EPYC)
Rough PBE steps, only to start the orbitals (for the error bar of HSE06's gap), in VASP at 500 eV, 45 atoms of S2 (P1), 3 k-points, 185 bands: 121 s on 16 CPU cores (AMD EPYC)
r²SCAN, self-consistent (for the error bar of HSE06's gap), in VASP at 500 eV, 45 atoms of S2 (P1), 3 k-points, 185 bands: 239 s on 16 CPU cores (AMD EPYC)
r²SCAN, continued with the band edges' points (for the error bar of HSE06's gap), in VASP at 500 eV, 45 atoms of S2 (P1), 3 k-points, 188 bands: 193 s on 16 CPU cores (AMD EPYC)
HSE06, self-consistent from converged r²SCAN orbitals (for the error bar of HSE06's gap), in VASP at 500 eV, 45 atoms of S2 (P1), 3 k-points, 192 bands: 1974 s on 16 CPU cores (AMD EPYC)
Rough PBE steps, only to start the orbitals (for the spin–orbit change), in VASP at 500 eV, 45 atoms of S2 (P1), 2 k-points, 188 bands: 88 s on 16 CPU cores (AMD EPYC)
r²SCAN, self-consistent (for the spin–orbit change), in VASP at 500 eV, 45 atoms of S2 (P1), 2 k-points, 188 bands: 147 s on 16 CPU cores (AMD EPYC)
r²SCAN, continued with the band edges' points (for the spin–orbit change), in VASP at 500 eV, 45 atoms of S2 (P1), 2 k-points, 186 bands: 106 s on 16 CPU cores (AMD EPYC)
Rough PBE steps, only to start the orbitals of spinors (for the spin–orbit change), in VASP at 500 eV, 45 atoms of S2 (P1), 3 k-points, 372 bands: 636 s on 16 CPU cores (AMD EPYC)
r²SCAN with spin–orbit coupling, self-consistent (for the spin–orbit change), in VASP at 500 eV, 45 atoms of S2 (P1), 3 k-points, 372 bands: 1702 s on 16 CPU cores (AMD EPYC)
r²SCAN with spin–orbit coupling, continued with the band edges' points (for the spin–orbit change), in VASP at 500 eV, 45 atoms of S2 (P1), 3 k-points, 372 bands: 804 s on 16 CPU cores (AMD EPYC)
